# Phonons of BiCl3 in DFT: Al5Bi2Cl21

Calculated with VASP (r²SCAN+rVV10) and phonopy.

## The displacements

| Run | Atom | Displacement (Å) | Energy above the undisplaced cell (meV) | Restoring force over displacement (eV/Å²) | Electronic steps |
| --- | --- | --- | --- | --- | --- |
| 1 | Cl 1 | 0.0000 0.0000 −0.0200 | 0.88 | 2.478 | 9 |
| 2 | Cl 1 | −0.0114 −0.0134 −0.0095 | 0.50 | 2.420 | 9 |
| 3 | Cl 1 | −0.0114 0.0134 0.0095 | 1.19 | 6.767 | 9 |
| 4 | Cl 17 | −0.0114 −0.0134 −0.0095 | 0.27 | 2.362 | 9 |
| 5 | Cl 17 | 0.0000 0.0000 −0.0200 | 0.89 | 7.293 | 9 |
| 6 | Bi 49 | −0.0114 −0.0134 −0.0095 | 1.61 | 7.629 | 9 |
| 7 | Bi 49 | 0.0000 0.0000 −0.0200 | 1.95 | 8.974 | 9 |
| 8 | Cl 1 | 0.0000 0.0000 0.0200 | 0.12 | 2.471 | 9 |
| 9 | Cl 1 | 0.0114 0.0134 0.0095 | 0.48 | 2.398 | 9 |
| 10 | Cl 1 | 0.0114 −0.0134 −0.0095 | 1.62 | 7.226 | 9 |
| 11 | Cl 17 | 0.0114 0.0134 0.0095 | 0.67 | 2.303 | 9 |
| 12 | Cl 17 | 0.0000 0.0000 0.0200 | 2.14 | 7.817 | 9 |
| 13 | Bi 49 | 0.0114 0.0134 0.0095 | 1.40 | 7.323 | 9 |
| 14 | Bi 49 | 0.0000 0.0000 0.0200 | 1.54 | 8.428 | 10 |

## The run that the report quotes

```
DAV:   3    -0.127831312937E+04   -0.15497E-02   -0.90109E-02  1168   0.946E-01    0.537E-01
DAV:   4    -0.127831329666E+04   -0.16730E-03   -0.10178E-02  1112   0.295E-01    0.280E-01
DAV:   5    -0.127831344984E+04   -0.15318E-03   -0.16962E-03  1128   0.822E-02    0.981E-02
DAV:   6    -0.127831350832E+04   -0.58481E-04   -0.17896E-04  1112   0.485E-02    0.590E-02
DAV:   7    -0.127831351606E+04   -0.77320E-05   -0.48456E-05   920   0.181E-02    0.906E-03
DAV:   8    -0.127831351989E+04   -0.38373E-05   -0.26147E-06   456   0.843E-03    0.443E-03
DAV:   9    -0.127831352168E+04   -0.17915E-05   -0.21560E-06   400   0.775E-03
   1 F= -.12783135E+04 E0= -.12783135E+04  d E =-.148453-152
```

```
  FREE ENERGIE OF THE ION-ELECTRON SYSTEM (eV)
  ---------------------------------------------------
  free  energy   TOTEN  =     -1278.31352168 eV

  energy  without entropy=    -1278.31352168  energy(sigma->0) =    -1278.31352168
 POSITION                                       TOTAL-FORCE (eV/Angst)
 -----------------------------------------------------------------------------------
     -1.31939     -0.54777     -2.22646        -0.008148     -0.006174      0.018782
     -1.31939     -0.54777     -8.48216        -0.009572     -0.005718      0.019943
     -8.83222     -0.54777     -2.22646         0.007510     -0.013268      0.003925
     -8.83222     -0.54777     -8.48216        -0.010534     -0.006064      0.022912
     -6.19344     -4.97097     -4.02924         0.014647     -0.003236     -0.025641
     -6.19344     -4.97097    -10.28494         0.008115     -0.006572     -0.018503
     -6.19344      3.87543      2.22646         0.008704     -0.005762     -0.019176
     -6.19344      3.87543     -4.02924         0.010975     -0.006605     -0.020293
     -5.07580     -0.54777     -0.90139        -0.001996     -0.005503     -0.016419
     -5.07580     -0.54777     -7.15709        -0.010218     -0.006514     -0.018244
    -12.58863     -0.54777     -0.90139        -0.010471     -0.004559     -0.019926
    -12.58863     -0.54777     -7.15709        -0.004443     -0.011092     -0.018053
     -9.94986      3.87543      0.90139         0.008594     -0.004108      0.019274
     -9.94986      3.87543     -5.35431         0.010530     -0.009692      0.021513
     -9.94986     -4.97097     -5.35431         0.012299     -0.001595      0.020042
     -9.94986     -4.97097    -11.61001         0.008032     -0.008163      0.019464
    -10.92477      2.21160     -8.52755         0.007004     -0.000855     -0.032200
    -10.92477      2.21160     -2.27185         0.005647      0.001734     -0.029845
     -3.41194      2.21160     -8.52755         0.005647     -0.001734     -0.029845
     -3.41194      2.21160     -2.27185         0.007004      0.000855     -0.032200
     -4.10089     -2.21160     -3.98385        -0.003890      0.000000      0.030925
     -4.10089     -2.21160    -10.23955        -0.007717      0.000000      0.034780
    -11.61372     -2.21160     -3.98385        -0.004722      0.000000      0.027453
    -11.61372     -2.21160    -10.23955        -0.008294      0.000000      0.034778
     -7.16835     -6.63480    -13.36740         0.007276     -0.001192      0.030441
     -7.16835     -6.63480     -7.11170         0.006657      0.000133      0.032024
     -7.16835      2.21160     -7.11170         0.006657     -0.000133      0.032024
     -7.16835      2.21160     -0.85600         0.007276      0.001192      0.030441
     -7.85731      6.63480      0.85600        -0.007830      0.000000     -0.032320
     -7.85731      6.63480     -5.39970        -0.004335      0.000000     -0.028832
     -7.85731     -2.21160     -5.39970        -0.043257      0.000000     -0.159500
     -7.85731     -2.21160    -11.65540        -0.004171      0.000000     -0.022048
     -9.94986      0.54777    -11.61001         0.008032      0.008163      0.019464
     -9.94986      0.54777     -5.35431         0.012299      0.001595      0.020042
     -2.43703      0.54777    -11.61001         0.010530      0.009692      0.021513
     -2.43703      0.54777     -5.35431         0.008594      0.004108      0.019274
     -5.07580     -3.87543    -13.41279        -0.001996      0.005503     -0.016419
     -5.07580     -3.87543     -7.15709        -0.010218      0.006514     -0.018244
     -5.07580      4.97097     -7.15709        -0.010471      0.004559     -0.019926
     -5.07580      4.97097     -0.90139        -0.004443      0.011092     -0.018053
    -13.70627      0.54777    -10.28494         0.010975      0.006605     -0.020293
    -13.70627      0.54777     -4.02924         0.008704      0.005762     -0.019176
     -6.19344      0.54777    -10.28494         0.008115      0.006572     -0.018503
     -6.19344      0.54777     -4.02924         0.014647      0.003236     -0.025641
     -8.83222      4.97097     -8.48216        -0.008148      0.006174      0.018782
     -8.83222      4.97097     -2.22646        -0.009572      0.005718      0.019943
     -8.83222     -3.87543    -14.73786         0.007510      0.013268      0.003925
     -8.83222     -3.87543     -8.48216        -0.010534      0.006064      0.022912
     -6.98805     -2.21160     -3.05105         0.016804      0.000000      0.188221
     -6.98805     -2.21160     -9.28675         0.002769      0.000000     -0.009362
     -6.98805      6.63480      3.22465         0.002507      0.000000      0.011510
     -6.98805      6.63480     -3.03105         0.002127      0.000000      0.005284
     -8.03761      2.21160     -9.48035        -0.001503      0.000026     -0.011017
     -8.03761      2.21160     -3.22465        -0.015362     -0.003720      0.000528
     -8.03761     -6.63480    -15.73605        -0.015362      0.003720      0.000528
     -8.03761     -6.63480     -9.48035        -0.001503     -0.000026     -0.011017
     -3.23164     -2.21160    -12.60820        -0.013566     -0.000000     -0.015726
     -3.23164     -2.21160     -6.35250         0.011094      0.000000     -0.016803
    -10.74447     -2.21160    -12.60820         0.012928      0.000000     -0.015720
    -10.74447     -2.21160     -6.35250        -0.027851     -0.000000     -0.016567
    -11.79403      2.21160      0.09680         0.001200     -0.006006      0.006329
    -11.79403      2.21160     -6.15890        -0.006243      0.013221      0.006103
     -4.28119      2.21160      0.09680        -0.006243     -0.013221      0.006103
     -4.28119      2.21160     -6.15890         0.001200      0.006006      0.006329
 -----------------------------------------------------------------------------------
    total drift:                                0.000398     -0.000000     -0.001077
```

## Frequencies at the wave vectors that the supercell holds, in THz

(0.500, 0.500, 0.000): 0.66 0.66 0.91 0.91 1.17 1.17 1.87 1.87 1.99 1.99 2.02 2.02 2.28 2.28 2.70 2.70 2.83 2.83 2.87 2.87 3.39 3.39 3.42 3.42 3.93 3.93 4.07 4.07 4.32 4.32 4.74 4.74 4.79 4.79 6.06 6.06 6.47 6.47 6.89 6.89 7.27 7.27 7.53 7.53 8.52 8.52 9.03 9.03

(0.500, 0.000, 0.500): 0.91 0.91 0.98 0.98 1.52 1.52 1.68 1.68 1.81 1.81 1.94 1.94 2.64 2.64 2.74 2.74 2.78 2.78 2.96 2.96 3.71 3.71 3.75 3.75 3.82 3.82 3.91 3.91 4.07 4.07 4.20 4.20 5.55 5.55 5.74 5.74 6.76 6.76 7.27 7.27 7.30 7.30 7.89 7.89 8.09 8.09 9.06 9.06

(0.000, 0.500, 0.500): 0.95 0.95 0.95 0.95 1.40 1.40 1.40 1.40 1.88 1.88 1.88 1.88 2.60 2.60 2.60 2.60 2.97 2.97 2.97 2.97 3.69 3.69 3.69 3.69 3.93 3.93 3.93 3.93 4.33 4.33 4.33 4.33 5.71 5.71 5.71 5.71 7.02 7.02 7.02 7.02 7.41 7.41 7.41 7.41 8.66 8.66 8.66 8.66

Further known sources of error: the phonons' missing dipole–dipole term.
